# The linear electro-optic effect: K2Na5Li19Cu4Ag2Cl32, polymorph F2

The nominal charges in K2Na5Li19Cu4Ag2Cl32 are K +1, Na +1, Li +1, Cu +1, Ag +1 and Cl -1.

## Ordering F2-210 (P1)

It stands for 75% of the polymorph at 300 K. Its modes are its own, so what follows isn't averaged with other orderings.

The modes are from r²SCAN+rVV10, and the response to a field from r²SCAN, in our DFT code.

A field changes the inverse of ε∞ by r times the field, which is the linear electro-optic effect. In a field too fast for the crystal to change its shape, r has two parts. The electrons' is −4d/n⁴ along a principal axis, from the second-harmonic tensor d that was calculated with the piezoelectricity. In pm/V, with the light's pairs xx, yy, zz, yz, xz and xy as rows and the field along x, y and z as columns, it is:

```
-0.169   0.230   0.234
 0.253  -0.304   0.000
-0.397   0.001   0.025
-0.058   0.002   0.007
 0.233  -0.057  -0.401
 0.230   0.266  -0.060
```

The ions' part comes from modes that both carry a dipole p and have a Raman tensor R. A field E moves the mode by p·E/ω², which changes ε∞ by 4πR/V times that. The dipoles and tensors are those calculated for the infrared and Raman spectra. Each mode gives the following to r₁₁, the largest entry of the whole, and to its own largest entry, in pm/V:

| cm⁻¹ | Symmetry | Size of p (e/√amu) | Size of R (Å²/√amu) | To r₁₁ | Its largest |
| --- | --- | --- | --- | --- | --- |
| 34.0 | A | 0.2415 | 0.187 | -0.0647 | 0.8477 |
| 37.2 | A | 0.2870 | 0.231 | -0.4854 | 0.5706 |
| 39.1 | A | 0.0941 | 0.259 | 0.0350 | 0.2527 |
| 42.0 | A | 0.2706 | 0.162 | -0.0772 | 0.4664 |
| 43.8 | A | 0.2395 | 0.235 | -0.0312 | 0.3414 |
| 45.2 | A | 0.3191 | 0.263 | -0.3082 | 0.7553 |
| 46.1 | A | 0.0708 | 0.228 | 0.0518 | 0.1251 |
| 48.1 | A | 0.1146 | 0.300 | -0.2537 | 0.2537 |
| 49.9 | A | 0.1147 | 0.251 | -0.1063 | 0.1915 |
| 52.8 | A | 0.1619 | 0.227 | -0.3835 | 0.3835 |
| 55.8 | A | 0.0925 | 0.142 | 0.0001 | 0.1059 |
| 56.2 | A | 0.0906 | 0.144 | 0.0043 | 0.0829 |
| 59.5 | A | 0.1486 | 0.160 | 0.0002 | 0.1097 |
| 60.5 | A | 0.0864 | 0.229 | -0.0037 | 0.0778 |
| 61.4 | A | 0.0838 | 0.233 | 0.0359 | 0.0830 |
| 63.8 | A | 0.1891 | 0.179 | 0.0308 | 0.0987 |
| 64.9 | A | 0.0988 | 0.294 | -0.0026 | 0.1194 |
| 67.8 | A | 0.1569 | 0.372 | -0.0710 | 0.2649 |
| 68.8 | A | 0.1511 | 0.232 | -0.1174 | 0.1174 |
| 71.1 | A | 0.2040 | 0.199 | -0.0261 | 0.1688 |
| 73.9 | A | 0.1400 | 0.103 | 0.0061 | 0.0580 |
| 74.3 | A | 0.1784 | 0.127 | 0.0340 | 0.0833 |
| 78.2 | A | 0.1118 | 0.330 | -0.0299 | 0.0985 |
| 80.0 | A | 0.0862 | 0.340 | 0.0008 | 0.1036 |
| 81.5 | A | 0.3035 | 0.418 | -0.1227 | 0.2574 |
| 83.0 | A | 0.1638 | 0.254 | 0.0367 | 0.0721 |
| 84.4 | A | 0.0831 | 0.392 | 0.0045 | 0.0723 |
| 85.6 | A | 0.1635 | 0.445 | -0.0207 | 0.1616 |
| 87.8 | A | 0.1690 | 0.195 | 0.0296 | 0.0526 |
| 89.0 | A | 0.1753 | 0.351 | -0.0126 | 0.1861 |
| 91.8 | A | 0.2867 | 0.292 | -0.0761 | 0.1804 |
| 92.6 | A | 0.0290 | 0.256 | -0.0004 | 0.0192 |
| 93.6 | A | 0.0463 | 0.247 | 0.0022 | 0.0162 |
| 95.2 | A | 0.0698 | 0.524 | -0.0276 | 0.0757 |
| 96.0 | A | 0.2266 | 0.100 | -0.0116 | 0.0420 |
| 97.3 | A | 0.1839 | 0.461 | -0.0574 | 0.1695 |
| 98.9 | A | 0.1325 | 0.210 | -0.0239 | 0.0286 |
| 100.3 | A | 0.1812 | 0.200 | -0.0203 | 0.0507 |
| 101.3 | A | 0.1218 | 0.217 | 0.0177 | 0.0290 |
| 103.7 | A | 0.1897 | 0.190 | 0.0158 | 0.0621 |
| 104.3 | A | 0.1107 | 0.151 | 0.0034 | 0.0187 |
| 105.6 | A | 0.0898 | 0.171 | 0.0031 | 0.0197 |
| 107.6 | A | 0.2633 | 0.512 | 0.0056 | 0.1959 |
| 108.3 | A | 0.1812 | 0.207 | 0.0108 | 0.0650 |
| 109.7 | A | 0.2040 | 0.280 | -0.0172 | 0.0690 |
| 111.0 | A | 0.1942 | 0.171 | 0.0145 | 0.0430 |
| 112.4 | A | 0.2443 | 0.209 | 0.0080 | 0.0614 |
| 113.1 | A | 0.1797 | 0.162 | 0.0260 | 0.0336 |
| 115.1 | A | 0.3014 | 0.238 | 0.0131 | 0.0886 |
| 115.4 | A | 0.0527 | 0.111 | -0.0015 | 0.0095 |
| 117.4 | A | 0.1785 | 0.233 | 0.0055 | 0.0388 |
| 117.5 | A | 0.1806 | 0.416 | 0.0462 | 0.0882 |
| 118.1 | A | 0.2344 | 0.291 | -0.0098 | 0.0724 |
| 120.5 | A | 0.2769 | 0.198 | 0.0010 | 0.0601 |
| 121.1 | A | 0.0987 | 0.123 | -0.0005 | 0.0152 |
| 121.9 | A | 0.1213 | 0.337 | 0.0104 | 0.0370 |
| 122.4 | A | 0.1901 | 0.203 | -0.0051 | 0.0352 |
| 124.4 | A | 0.1215 | 0.198 | -0.0023 | 0.0183 |
| 126.3 | A | 0.0641 | 0.209 | -0.0050 | 0.0116 |
| 127.1 | A | 0.3071 | 0.238 | -0.0284 | 0.0688 |
| 129.0 | A | 0.3022 | 0.227 | -0.0087 | 0.0808 |
| 130.7 | A | 0.1083 | 0.190 | 0.0067 | 0.0152 |
| 131.3 | A | 0.1698 | 0.158 | 0.0032 | 0.0368 |
| 132.3 | A | 0.0912 | 0.366 | 0.0018 | 0.0331 |
| 134.0 | A | 0.2723 | 0.329 | 0.0733 | 0.0737 |
| 135.5 | A | 0.3584 | 0.229 | -0.0184 | 0.0675 |
| 137.0 | A | 0.2389 | 0.122 | -0.0087 | 0.0209 |
| 137.8 | A | 0.1461 | 0.254 | -0.0004 | 0.0314 |
| 139.3 | A | 0.1284 | 0.338 | 0.0006 | 0.0449 |
| 139.8 | A | 0.1830 | 0.202 | -0.0189 | 0.0477 |
| 141.1 | A | 0.3708 | 0.234 | 0.0256 | 0.0423 |
| 143.3 | A | 0.1231 | 0.180 | 0.0000 | 0.0259 |
| 144.6 | A | 0.2041 | 0.353 | 0.0030 | 0.0403 |
| 145.4 | A | 0.2172 | 0.212 | 0.0018 | 0.0268 |
| 146.0 | A | 0.1600 | 0.259 | 0.0001 | 0.0384 |
| 147.1 | A | 0.3225 | 0.125 | 0.0015 | 0.0468 |
| 148.3 | A | 0.1829 | 0.193 | 0.0312 | 0.0312 |
| 149.8 | A | 0.3080 | 0.149 | -0.0043 | 0.0331 |
| 151.1 | A | 0.2433 | 0.203 | 0.0110 | 0.0263 |
| 152.3 | A | 0.1966 | 0.222 | 0.0106 | 0.0283 |
| 153.1 | A | 0.5322 | 0.247 | -0.0070 | 0.0841 |
| 153.9 | A | 0.4903 | 0.091 | 0.0192 | 0.0367 |
| 154.1 | A | 0.5514 | 0.196 | 0.0017 | 0.0794 |
| 155.9 | A | 0.3196 | 0.334 | 0.0862 | 0.0933 |
| 158.0 | A | 0.4309 | 0.289 | 0.0411 | 0.0756 |
| 159.0 | A | 0.6117 | 0.259 | -0.0002 | 0.1461 |
| 159.7 | A | 0.3976 | 0.159 | -0.0013 | 0.0470 |
| 160.3 | A | 0.3487 | 0.360 | 0.0085 | 0.0940 |
| 161.5 | A | 0.1564 | 0.239 | -0.0033 | 0.0231 |
| 161.9 | A | 0.5881 | 0.222 | 0.1043 | 0.1043 |
| 162.2 | A | 0.1742 | 0.254 | -0.0192 | 0.0192 |
| 163.2 | A | 0.1550 | 0.184 | 0.0012 | 0.0167 |
| 163.8 | A | 0.2342 | 0.326 | -0.0108 | 0.0470 |
| 164.8 | A | 0.2920 | 0.248 | -0.0312 | 0.0511 |
| 165.1 | A | 0.3110 | 0.238 | -0.0193 | 0.0371 |
| 167.0 | A | 0.4337 | 0.147 | 0.0078 | 0.0265 |
| 167.6 | A | 0.4713 | 0.141 | -0.0009 | 0.0370 |
| 168.8 | A | 0.2330 | 0.311 | -0.0140 | 0.0335 |
| 170.2 | A | 0.5322 | 0.332 | 0.0293 | 0.1070 |
| 171.1 | A | 0.0984 | 0.298 | -0.0006 | 0.0228 |
| 172.1 | A | 0.3522 | 0.281 | 0.0132 | 0.0493 |
| 172.9 | A | 0.1925 | 0.247 | 0.0019 | 0.0397 |
| 174.3 | A | 0.4371 | 0.391 | -0.0274 | 0.0704 |
| 175.8 | A | 0.4333 | 0.288 | -0.0313 | 0.0674 |
| 176.0 | A | 0.2162 | 0.157 | 0.0031 | 0.0189 |
| 177.5 | A | 0.2650 | 0.344 | -0.0092 | 0.0565 |
| 178.7 | A | 0.4942 | 0.204 | -0.0213 | 0.0402 |
| 179.2 | A | 0.6627 | 0.172 | 0.0297 | 0.0855 |
| 180.6 | A | 0.2309 | 0.263 | -0.0061 | 0.0466 |
| 182.0 | A | 0.2260 | 0.202 | -0.0065 | 0.0251 |
| 182.3 | A | 0.4279 | 0.217 | -0.0212 | 0.0473 |
| 183.4 | A | 0.2941 | 0.284 | -0.0235 | 0.0595 |
| 184.6 | A | 0.3897 | 0.183 | 0.0039 | 0.0603 |
| 185.8 | A | 0.2607 | 0.390 | -0.0047 | 0.0802 |
| 186.9 | A | 0.2280 | 0.258 | 0.0157 | 0.0197 |
| 188.1 | A | 0.3703 | 0.215 | -0.0073 | 0.0288 |
| 188.8 | A | 0.2687 | 0.372 | -0.0225 | 0.0545 |
| 189.3 | A | 0.4422 | 0.386 | -0.0224 | 0.0602 |
| 189.6 | A | 0.2628 | 0.189 | -0.0023 | 0.0194 |
| 192.0 | A | 0.2551 | 0.113 | 0.0036 | 0.0104 |
| 194.1 | A | 0.1846 | 0.410 | -0.0193 | 0.0339 |
| 194.9 | A | 0.2214 | 0.311 | -0.0089 | 0.0329 |
| 195.9 | A | 0.3662 | 0.220 | 0.0105 | 0.0280 |
| 196.7 | A | 0.2473 | 0.225 | 0.0252 | 0.0252 |
| 198.0 | A | 0.4284 | 0.228 | 0.0072 | 0.0363 |
| 198.5 | A | 0.2201 | 0.210 | -0.0008 | 0.0219 |
| 200.1 | A | 0.3900 | 0.289 | -0.0078 | 0.0459 |
| 201.7 | A | 0.3292 | 0.264 | -0.0213 | 0.0332 |
| 202.6 | A | 0.3962 | 0.285 | 0.0123 | 0.0262 |
| 203.9 | A | 0.3430 | 0.319 | -0.0101 | 0.0337 |
| 205.1 | A | 0.3339 | 0.159 | 0.0269 | 0.0269 |
| 205.1 | A | 0.1974 | 0.266 | -0.0068 | 0.0155 |
| 207.1 | A | 0.2762 | 0.293 | -0.0131 | 0.0320 |
| 209.0 | A | 0.2202 | 0.136 | -0.0022 | 0.0072 |
| 209.5 | A | 0.1748 | 0.177 | -0.0008 | 0.0119 |
| 210.7 | A | 0.4600 | 0.163 | -0.0083 | 0.0284 |
| 211.8 | A | 0.4198 | 0.165 | -0.0031 | 0.0198 |
| 212.1 | A | 0.4403 | 0.263 | 0.0011 | 0.0575 |
| 214.6 | A | 0.1495 | 0.327 | 0.0007 | 0.0171 |
| 215.9 | A | 0.2003 | 0.310 | 0.0171 | 0.0171 |
| 217.6 | A | 0.2026 | 0.297 | 0.0110 | 0.0190 |
| 218.3 | A | 0.0440 | 0.388 | 0.0010 | 0.0057 |
| 219.7 | A | 0.2621 | 0.168 | -0.0032 | 0.0136 |
| 221.6 | A | 0.3098 | 0.141 | 0.0002 | 0.0154 |
| 222.5 | A | 0.1445 | 0.272 | 0.0040 | 0.0095 |
| 223.4 | A | 0.1731 | 0.485 | 0.0093 | 0.0241 |
| 225.6 | A | 0.2430 | 0.268 | -0.0017 | 0.0267 |
| 225.9 | A | 0.1123 | 0.379 | -0.0002 | 0.0166 |
| 227.0 | A | 0.3586 | 0.159 | 0.0063 | 0.0229 |
| 230.1 | A | 0.2416 | 0.144 | -0.0024 | 0.0177 |
| 230.8 | A | 0.5983 | 0.374 | -0.0070 | 0.0878 |
| 232.7 | A | 0.1520 | 0.419 | -0.0005 | 0.0154 |
| 233.9 | A | 0.2914 | 0.287 | -0.0001 | 0.0238 |
| 236.0 | A | 0.1650 | 0.313 | 0.0000 | 0.0178 |
| 237.6 | A | 0.4203 | 0.222 | -0.0030 | 0.0302 |
| 239.6 | A | 0.1731 | 0.213 | -0.0019 | 0.0140 |
| 244.1 | A | 0.1167 | 0.053 | 0.0004 | 0.0024 |
| 245.5 | A | 0.0457 | 0.244 | -0.0006 | 0.0026 |
| 247.8 | A | 0.2520 | 0.336 | -0.0027 | 0.0158 |
| 249.4 | A | 0.2519 | 0.284 | -0.0145 | 0.0193 |
| 251.1 | A | 0.8521 | 0.324 | -0.0003 | 0.0689 |
| 252.5 | A | 0.3331 | 0.515 | -0.0199 | 0.0507 |
| 255.4 | A | 0.3234 | 0.473 | 0.0097 | 0.0394 |
| 256.9 | A | 0.2808 | 0.183 | 0.0044 | 0.0175 |
| 259.2 | A | 0.5074 | 0.305 | -0.0113 | 0.0353 |
| 264.8 | A | 0.5463 | 0.235 | -0.0188 | 0.0315 |
| 268.2 | A | 0.1583 | 0.269 | 0.0033 | 0.0113 |
| 270.8 | A | 0.4493 | 0.149 | -0.0017 | 0.0133 |
| 272.7 | A | 0.4790 | 0.430 | 0.0033 | 0.0444 |
| 274.9 | A | 0.2432 | 0.117 | 0.0006 | 0.0073 |
| 275.7 | A | 0.4752 | 0.218 | -0.0028 | 0.0298 |
| 284.8 | A | 0.2368 | 0.299 | -0.0008 | 0.0185 |
| 287.2 | A | 0.3272 | 0.194 | -0.0014 | 0.0133 |
| 287.6 | A | 0.3096 | 0.516 | 0.0035 | 0.0261 |
| 298.0 | A | 0.3476 | 0.478 | -0.0192 | 0.0331 |
| 307.0 | A | 0.6510 | 0.438 | 0.0061 | 0.0530 |
| 313.3 | A | 0.2582 | 1.267 | -0.0132 | 0.0804 |
| 318.2 | A | 0.3772 | 0.219 | 0.0102 | 0.0159 |
| 320.9 | A | 0.3813 | 0.590 | 0.0017 | 0.0393 |
| 326.1 | A | 0.1357 | 0.339 | -0.0011 | 0.0072 |
| 333.9 | A | 0.5771 | 0.354 | -0.0009 | 0.0306 |
| 335.2 | A | 0.0423 | 0.176 | -0.0002 | 0.0010 |
| 342.9 | A | 0.1748 | 0.349 | -0.0001 | 0.0087 |
| 346.3 | A | 0.2286 | 0.346 | -0.0144 | 0.0144 |
| 351.5 | A | 0.3846 | 0.166 | 0.0012 | 0.0065 |
| 354.8 | A | 0.3850 | 0.168 | -0.0001 | 0.0088 |
| 360.3 | A | 0.2821 | 0.378 | 0.0103 | 0.0116 |
| 368.8 | A | 0.2039 | 0.455 | -0.0077 | 0.0130 |
| 379.2 | A | 0.2847 | 0.247 | 0.0024 | 0.0080 |

Together with the electrons' part, the tensor at zero strain is:

```
-2.016   0.175  -1.046
-1.242  -0.272  -0.790
 0.065  -0.097   0.479
-0.915  -0.128  -0.878
 0.618  -0.063   0.983
 0.294  -0.052  -0.509
```

So r₁₁ is -0.169 from the electrons plus -1.848 from the ions, or -2.016 pm/V. The estimate for d gives an error under 0.001, an error of 0.0195 Å² in each atom's Raman slopes 0.032, the tests of the frequencies 0.003 and the error of ε∞ 0.004, which is 0.032 in quadrature. A slow field also strains the crystal, which adds a part that isn't included. The light's frequency is taken as zero.

The error bars are numerical, and rounded up. They leave out the functional's own error, which is usually the larger, and all effects of temperature.

## Ordering F2-1 (P1)

It stands for 25% of the polymorph at 300 K. Its modes are its own, so what follows isn't averaged with other orderings.

The modes are from r²SCAN+rVV10, and the response to a field from r²SCAN, in our DFT code.

A field changes the inverse of ε∞ by r times the field, which is the linear electro-optic effect. In a field too fast for the crystal to change its shape, r has two parts. The electrons' is −4d/n⁴ along a principal axis, from the second-harmonic tensor d that was calculated with the piezoelectricity. In pm/V, with the light's pairs xx, yy, zz, yz, xz and xy as rows and the field along x, y and z as columns, it is:

```
-0.172   0.071   0.118
 0.149   0.029  -0.006
-0.218   0.138  -0.100
 0.013  -0.005   0.138
 0.118   0.015  -0.222
 0.071   0.154   0.014
```

The ions' part comes from modes that both carry a dipole p and have a Raman tensor R. A field E moves the mode by p·E/ω², which changes ε∞ by 4πR/V times that. The dipoles and tensors are those calculated for the infrared and Raman spectra. Each mode gives the following to r₁₁, the largest entry of the whole, and to its own largest entry, in pm/V:

| cm⁻¹ | Symmetry | Size of p (e/√amu) | Size of R (Å²/√amu) | To r₁₁ | Its largest |
| --- | --- | --- | --- | --- | --- |
| 21.9 | A | 0.1452 | 0.151 | 1.0258 | 1.0258 |
| 26.8 | A | 0.1969 | 0.281 | -1.4110 | 1.4110 |
| 30.6 | A | 0.1273 | 0.168 | -0.0278 | 0.5950 |
| 35.9 | A | 0.1383 | 0.276 | -0.0232 | 0.5025 |
| 41.5 | A | 0.1075 | 0.311 | -0.3513 | 0.3798 |
| 43.1 | A | 0.1246 | 0.247 | -0.5107 | 0.5107 |
| 47.8 | A | 0.1572 | 0.257 | -0.0024 | 0.2326 |
| 48.6 | A | 0.1017 | 0.151 | 0.0368 | 0.1422 |
| 51.2 | A | 0.1349 | 0.189 | 0.1672 | 0.1672 |
| 53.3 | A | 0.2049 | 0.288 | -0.0358 | 0.3153 |
| 55.0 | A | 0.0276 | 0.241 | -0.0186 | 0.0420 |
| 56.9 | A | 0.0653 | 0.195 | 0.0478 | 0.0779 |
| 58.0 | A | 0.1472 | 0.199 | -0.0019 | 0.1645 |
| 60.2 | A | 0.0648 | 0.212 | -0.0025 | 0.0931 |
| 60.9 | A | 0.1209 | 0.186 | 0.0025 | 0.0944 |
| 62.6 | A | 0.1918 | 0.304 | 0.0119 | 0.2340 |
| 65.1 | A | 0.0826 | 0.219 | -0.0032 | 0.0676 |
| 66.0 | A | 0.2352 | 0.159 | 0.0190 | 0.2121 |
| 68.2 | A | 0.1509 | 0.143 | 0.0391 | 0.0663 |
| 72.6 | A | 0.1869 | 0.208 | -0.0257 | 0.0976 |
| 73.8 | A | 0.0818 | 0.317 | -0.0254 | 0.0600 |
| 76.0 | A | 0.2382 | 0.128 | 0.0344 | 0.0679 |
| 80.9 | A | 0.0706 | 0.188 | -0.0140 | 0.0220 |
| 82.3 | A | 0.0677 | 0.349 | 0.0424 | 0.0437 |
| 83.8 | A | 0.1384 | 0.350 | -0.1200 | 0.1200 |
| 85.4 | A | 0.1073 | 0.275 | -0.0769 | 0.0769 |
| 88.0 | A | 0.0782 | 0.133 | -0.0007 | 0.0188 |
| 90.5 | A | 0.1234 | 0.201 | -0.0006 | 0.0537 |
| 91.4 | A | 0.1136 | 0.188 | 0.0160 | 0.0352 |
| 92.2 | A | 0.1153 | 0.116 | -0.0026 | 0.0205 |
| 94.8 | A | 0.0681 | 0.210 | -0.0064 | 0.0257 |
| 95.5 | A | 0.1222 | 0.349 | -0.0349 | 0.0741 |
| 95.6 | A | 0.1961 | 0.215 | -0.0038 | 0.0576 |
| 100.4 | A | 0.1633 | 0.140 | 0.0078 | 0.0300 |
| 101.5 | A | 0.0709 | 0.170 | 0.0045 | 0.0145 |
| 101.8 | A | 0.1374 | 0.202 | -0.0241 | 0.0467 |
| 102.7 | A | 0.0689 | 0.286 | -0.0090 | 0.0235 |
| 103.8 | A | 0.1154 | 0.119 | -0.0003 | 0.0247 |
| 104.7 | A | 0.1542 | 0.188 | -0.0056 | 0.0515 |
| 107.2 | A | 0.1961 | 0.320 | 0.0400 | 0.0582 |
| 109.0 | A | 0.1365 | 0.110 | 0.0013 | 0.0191 |
| 109.7 | A | 0.1808 | 0.282 | -0.0044 | 0.0701 |
| 110.3 | A | 0.1490 | 0.119 | -0.0004 | 0.0222 |
| 111.6 | A | 0.1238 | 0.242 | -0.0044 | 0.0234 |
| 114.5 | A | 0.0832 | 0.131 | -0.0094 | 0.0094 |
| 114.7 | A | 0.1398 | 0.251 | -0.0005 | 0.0561 |
| 115.5 | A | 0.1024 | 0.113 | 0.0015 | 0.0117 |
| 117.0 | A | 0.2321 | 0.226 | -0.0193 | 0.0584 |
| 118.1 | A | 0.1236 | 0.301 | -0.0214 | 0.0524 |
| 118.3 | A | 0.1113 | 0.262 | 0.0200 | 0.0314 |
| 120.3 | A | 0.2701 | 0.164 | 0.0361 | 0.0430 |
| 120.8 | A | 0.1668 | 0.056 | 0.0010 | 0.0089 |
| 122.1 | A | 0.1069 | 0.203 | 0.0132 | 0.0366 |
| 123.7 | A | 0.2029 | 0.145 | -0.0005 | 0.0476 |
| 124.4 | A | 0.1281 | 0.166 | 0.0124 | 0.0220 |
| 124.9 | A | 0.1164 | 0.137 | 0.0083 | 0.0216 |
| 126.8 | A | 0.0802 | 0.270 | 0.0053 | 0.0200 |
| 127.3 | A | 0.1562 | 0.196 | -0.0056 | 0.0310 |
| 128.5 | A | 0.1905 | 0.199 | -0.0141 | 0.0253 |
| 129.4 | A | 0.1869 | 0.147 | -0.0017 | 0.0274 |
| 131.0 | A | 0.0902 | 0.197 | 0.0001 | 0.0143 |
| 131.8 | A | 0.1913 | 0.218 | 0.0125 | 0.0360 |
| 133.1 | A | 0.1749 | 0.157 | -0.0176 | 0.0359 |
| 135.2 | A | 0.1921 | 0.172 | -0.0003 | 0.0351 |
| 135.7 | A | 0.2220 | 0.080 | -0.0014 | 0.0152 |
| 137.0 | A | 0.3650 | 0.099 | -0.0049 | 0.0335 |
| 139.1 | A | 0.2135 | 0.334 | 0.0531 | 0.0531 |
| 139.9 | A | 0.3626 | 0.263 | -0.0213 | 0.0803 |
| 141.2 | A | 0.1921 | 0.244 | 0.0260 | 0.0500 |
| 142.2 | A | 0.4668 | 0.192 | 0.0006 | 0.0657 |
| 143.8 | A | 0.1800 | 0.131 | 0.0013 | 0.0157 |
| 145.1 | A | 0.1894 | 0.164 | -0.0048 | 0.0324 |
| 145.8 | A | 0.3612 | 0.243 | 0.0012 | 0.0582 |
| 147.5 | A | 0.1968 | 0.456 | 0.0018 | 0.0667 |
| 148.3 | A | 0.3333 | 0.276 | -0.0016 | 0.0545 |
| 148.4 | A | 0.3972 | 0.436 | 0.0302 | 0.1157 |
| 149.0 | A | 0.2150 | 0.205 | -0.0074 | 0.0266 |
| 151.1 | A | 0.2373 | 0.299 | -0.0118 | 0.0463 |
| 151.5 | A | 0.5338 | 0.173 | -0.0330 | 0.0841 |
| 153.3 | A | 0.1168 | 0.253 | -0.0021 | 0.0185 |
| 153.8 | A | 0.0588 | 0.166 | 0.0010 | 0.0065 |
| 154.5 | A | 0.3744 | 0.286 | 0.0195 | 0.0624 |
| 155.9 | A | 0.1587 | 0.178 | 0.0011 | 0.0205 |
| 157.8 | A | 0.2168 | 0.197 | -0.0022 | 0.0258 |
| 159.0 | A | 0.3114 | 0.189 | -0.0008 | 0.0486 |
| 160.1 | A | 0.3845 | 0.148 | -0.0101 | 0.0331 |
| 160.9 | A | 0.3063 | 0.223 | -0.0035 | 0.0427 |
| 162.2 | A | 0.2503 | 0.326 | 0.0132 | 0.0607 |
| 163.4 | A | 0.5565 | 0.245 | -0.0165 | 0.0965 |
| 163.7 | A | 0.3265 | 0.170 | 0.0024 | 0.0383 |
| 164.6 | A | 0.2307 | 0.379 | 0.0008 | 0.0719 |
| 166.1 | A | 0.4533 | 0.235 | 0.0346 | 0.0564 |
| 167.4 | A | 0.3177 | 0.187 | 0.0169 | 0.0349 |
| 168.0 | A | 0.5417 | 0.265 | 0.0023 | 0.0746 |
| 169.7 | A | 0.3975 | 0.208 | -0.0024 | 0.0634 |
| 171.0 | A | 0.3857 | 0.191 | 0.0002 | 0.0327 |
| 171.8 | A | 0.4073 | 0.386 | -0.0076 | 0.0675 |
| 173.1 | A | 0.1370 | 0.166 | 0.0010 | 0.0144 |
| 173.5 | A | 0.5290 | 0.162 | -0.0040 | 0.0568 |
| 174.3 | A | 0.1340 | 0.405 | 0.0075 | 0.0286 |
| 175.1 | A | 0.3053 | 0.273 | 0.0019 | 0.0562 |
| 176.2 | A | 0.3749 | 0.264 | 0.0159 | 0.0477 |
| 177.1 | A | 0.2499 | 0.259 | -0.0147 | 0.0240 |
| 178.2 | A | 0.5976 | 0.238 | 0.0165 | 0.0502 |
| 178.2 | A | 0.6548 | 0.247 | -0.0188 | 0.0736 |
| 178.7 | A | 0.7690 | 0.159 | 0.0000 | 0.0592 |
| 179.2 | A | 0.2455 | 0.269 | -0.0055 | 0.0303 |
| 179.9 | A | 0.3904 | 0.221 | 0.0298 | 0.0479 |
| 182.1 | A | 0.3843 | 0.291 | -0.0129 | 0.0561 |
| 182.8 | A | 0.2899 | 0.143 | -0.0035 | 0.0326 |
| 184.6 | A | 0.4505 | 0.155 | 0.0190 | 0.0250 |
| 185.0 | A | 0.3265 | 0.198 | 0.0125 | 0.0345 |
| 186.1 | A | 0.2022 | 0.131 | -0.0032 | 0.0166 |
| 187.4 | A | 0.4021 | 0.200 | -0.0455 | 0.0455 |
| 187.9 | A | 0.2168 | 0.284 | -0.0026 | 0.0282 |
| 189.0 | A | 0.2072 | 0.157 | -0.0007 | 0.0190 |
| 189.7 | A | 0.1743 | 0.209 | 0.0034 | 0.0140 |
| 190.5 | A | 0.2311 | 0.132 | 0.0033 | 0.0113 |
| 190.8 | A | 0.1808 | 0.232 | -0.0014 | 0.0137 |
| 191.7 | A | 0.1957 | 0.182 | -0.0045 | 0.0118 |
| 193.4 | A | 0.4830 | 0.223 | -0.0059 | 0.0348 |
| 194.8 | A | 0.2768 | 0.129 | 0.0013 | 0.0156 |
| 195.4 | A | 0.1628 | 0.232 | 0.0001 | 0.0177 |
| 196.2 | A | 0.6360 | 0.134 | 0.0200 | 0.0391 |
| 198.0 | A | 0.2679 | 0.206 | -0.0162 | 0.0213 |
| 199.0 | A | 0.1661 | 0.242 | -0.0025 | 0.0161 |
| 200.9 | A | 0.2459 | 0.345 | 0.0079 | 0.0366 |
| 203.2 | A | 0.2814 | 0.260 | 0.0352 | 0.0352 |
| 204.2 | A | 0.3556 | 0.166 | 0.0221 | 0.0238 |
| 204.6 | A | 0.1871 | 0.216 | -0.0060 | 0.0109 |
| 206.9 | A | 0.2350 | 0.211 | -0.0002 | 0.0302 |
| 207.6 | A | 0.2386 | 0.151 | 0.0044 | 0.0144 |
| 207.7 | A | 0.3717 | 0.265 | -0.0376 | 0.0376 |
| 209.4 | A | 0.3011 | 0.235 | 0.0153 | 0.0404 |
| 211.6 | A | 0.0998 | 0.181 | 0.0041 | 0.0068 |
| 213.4 | A | 0.3410 | 0.205 | -0.0206 | 0.0220 |
| 214.0 | A | 0.4847 | 0.484 | 0.0177 | 0.1192 |
| 215.1 | A | 0.2494 | 0.358 | 0.0050 | 0.0389 |
| 216.4 | A | 0.2879 | 0.322 | 0.0146 | 0.0344 |
| 216.9 | A | 0.2042 | 0.182 | 0.0031 | 0.0116 |
| 218.6 | A | 0.5349 | 0.214 | -0.0457 | 0.0457 |
| 220.3 | A | 0.3192 | 0.232 | -0.0250 | 0.0250 |
| 220.7 | A | 0.5732 | 0.139 | -0.0003 | 0.0340 |
| 222.2 | A | 0.3530 | 0.291 | -0.0168 | 0.0221 |
| 222.8 | A | 0.2792 | 0.353 | 0.0234 | 0.0366 |
| 224.6 | A | 0.4069 | 0.303 | -0.0034 | 0.0340 |
| 226.0 | A | 0.2099 | 0.244 | 0.0007 | 0.0157 |
| 227.0 | A | 0.3338 | 0.188 | -0.0025 | 0.0193 |
| 228.5 | A | 0.5132 | 0.189 | 0.0138 | 0.0271 |
| 229.5 | A | 0.2079 | 0.204 | -0.0027 | 0.0091 |
| 232.5 | A | 0.2012 | 0.259 | -0.0175 | 0.0175 |
| 234.3 | A | 0.3694 | 0.271 | -0.0360 | 0.0360 |
| 235.9 | A | 0.1437 | 0.320 | -0.0074 | 0.0104 |
| 238.1 | A | 0.0932 | 0.314 | -0.0084 | 0.0085 |
| 240.1 | A | 0.2819 | 0.199 | -0.0101 | 0.0147 |
| 242.0 | A | 0.2933 | 0.362 | -0.0135 | 0.0283 |
| 243.7 | A | 0.2507 | 0.218 | 0.0018 | 0.0101 |
| 246.7 | A | 0.0974 | 0.321 | 0.0046 | 0.0071 |
| 247.4 | A | 0.3062 | 0.400 | 0.0118 | 0.0285 |
| 250.2 | A | 0.3292 | 0.252 | -0.0034 | 0.0213 |
| 251.5 | A | 0.4769 | 0.279 | -0.0175 | 0.0237 |
| 254.9 | A | 0.1613 | 0.284 | 0.0000 | 0.0119 |
| 256.8 | A | 0.3647 | 0.271 | -0.0028 | 0.0275 |
| 257.9 | A | 0.4959 | 0.258 | 0.0166 | 0.0181 |
| 262.9 | A | 0.4581 | 0.239 | -0.0005 | 0.0239 |
| 268.6 | A | 0.3014 | 0.178 | 0.0068 | 0.0080 |
| 270.9 | A | 0.2683 | 0.205 | 0.0078 | 0.0129 |
| 274.8 | A | 0.2564 | 0.089 | -0.0020 | 0.0040 |
| 278.4 | A | 0.5339 | 0.257 | 0.0153 | 0.0331 |
| 280.0 | A | 0.3459 | 0.234 | -0.0064 | 0.0152 |
| 280.3 | A | 0.3182 | 0.304 | -0.0011 | 0.0168 |
| 281.9 | A | 0.2122 | 0.570 | 0.0015 | 0.0205 |
| 288.2 | A | 0.7218 | 0.256 | 0.0008 | 0.0393 |
| 289.4 | A | 0.2815 | 0.251 | 0.0013 | 0.0130 |
| 300.1 | A | 0.2608 | 0.287 | -0.0019 | 0.0096 |
| 301.9 | A | 0.3420 | 0.108 | -0.0007 | 0.0069 |
| 303.0 | A | 0.3675 | 0.250 | -0.0156 | 0.0176 |
| 314.4 | A | 0.1593 | 0.196 | -0.0021 | 0.0046 |
| 322.9 | A | 0.6850 | 0.175 | 0.0003 | 0.0231 |
| 328.6 | A | 0.2036 | 0.341 | 0.0006 | 0.0120 |
| 330.9 | A | 0.3238 | 0.276 | 0.0136 | 0.0136 |
| 335.3 | A | 0.4955 | 0.253 | -0.0012 | 0.0259 |
| 342.5 | A | 0.2499 | 0.241 | 0.0000 | 0.0086 |
| 345.8 | A | 0.3690 | 0.126 | 0.0006 | 0.0076 |
| 350.8 | A | 0.0978 | 0.415 | -0.0030 | 0.0044 |
| 354.4 | A | 0.3174 | 0.181 | 0.0007 | 0.0066 |
| 362.7 | A | 0.3501 | 0.164 | 0.0027 | 0.0125 |
| 366.6 | A | 0.2266 | 0.145 | -0.0004 | 0.0041 |
| 381.3 | A | 0.1717 | 0.237 | -0.0017 | 0.0066 |

Together with the electrons' part, the tensor at zero strain is:

```
-1.397   0.249  -0.205
-0.991   0.154  -0.635
 0.699  -0.128  -1.258
 1.031  -1.150   0.864
-1.143   0.271  -0.598
 0.683  -0.502   0.219
```

So r₁₁ is -0.172 from the electrons plus -1.225 from the ions, or -1.397 pm/V. The estimate for d gives an error under 0.001, an error of 0.0229 Å² in each atom's Raman slopes 0.041, the tests of the frequencies 0.002 and the error of ε∞ 0.005, which is 0.041 in quadrature. A slow field also strains the crystal, which adds a part that isn't included. The light's frequency is taken as zero.

The error bars are numerical, and rounded up. They leave out the functional's own error, which is usually the larger, and all effects of temperature.
